# A search for the first reaction for S3: Na4Li4In5Cu5P6

Its self-consistent runs, the preliminary ones and those for corrections included. Energies and band edges depend on the cutoff and k-points, and different programs and functionals share no zero
| Program | Functional | Cutoff (eV) | Cell | Å³/atom | k-points | Energy (eV) | Pressure (GPa) | Largest force (eV/Å) |
| --- | --- | --- | --- | --- | --- | --- | --- | --- |
| VASP | r2scan+rvv10 (spin) | 500 | Cu4In2 | 14.629 | 8 | −87.20751 |  | 0.0000 |
| VASP | r2scan+rvv10 | 600 | Cu4In2 | 14.437 | 10 | −87.00006 | −0.162 | 0.0000 |
| VASP | r2scan+rvv10 (spin) | 500 | Cu4In2 | 14.437 | 20 | −86.89046 |  | 0.0000 |
| VASP | r2scan+rvv10 | 500 | Cu4In2 | 14.437 | 20 | −86.89046 |  | 0.0000 |
| VASP | r2scan+rvv10 | 600 | Cu4In2 | 14.437 | 29 | −86.88613 | −0.114 | 0.0000 |
| VASP | r2scan+rvv10 (spin) | 500 | In1P1 | 25.702 | 10 | −31.77505 |  | 0.0000 |
| VASP | r2scan+rvv10 | 600 | In1P1 | 25.498 | 10 | −31.77584 | −0.016 | 0.0000 |
| VASP | r2scan+rvv10 | 600 | In1P1 | 25.498 | 20 | −31.80353 | −0.022 | 0.0000 |
| VASP | r2scan+rvv10 (spin) | 500 | Na1Cu2P2 | 14.869 | 12 | −43.94650 |  | 0.0308 |
| VASP | r2scan+rvv10 | 600 | Na1Cu2P2 | 14.674 | 21 | −44.04420 | 0.034 | 0.0238 |
| VASP | r2scan+rvv10 (spin) | 500 | Na1Cu2P2 | 14.674 | 48 | −44.00788 |  | 0.0547 |
| VASP | r2scan+rvv10 | 500 | Na1Cu2P2 | 14.674 | 48 | −44.00788 |  | 0.0544 |
| VASP | r2scan+rvv10 | 600 | Na1Cu2P2 | 14.674 | 66 | −44.00413 | 0.060 | 0.0382 |
| VASP | r2scan+rvv10 (spin) | 500 | In2Li6P4 | 18.041 | 6 | −112.70128 |  | 0.0139 |
| VASP | r2scan+rvv10 | 600 | In2Li6P4 | 17.920 | 5 | −112.56325 | 0.021 | 0.0025 |
| VASP | r2scan+rvv10 | 600 | In2Li6P4 | 17.920 | 18 | −112.73897 | −0.184 | 0.0499 |
| VASP | r2scan+rvv10 (spin) | 500 | Na8Li4In4P8 | 20.996 | 6 | −217.02266 |  | 0.0739 |
| VASP | r2scan+rvv10 | 600 | Na8Li4In4P8 | 20.670 | 5 | −216.82774 | −0.002 | 0.0104 |
| VASP | r2scan+rvv10 | 600 | Na8Li4In4P8 | 20.670 | 14 | −217.11975 | −0.033 | 0.0659 |
| VASP | r2scan+rvv10 (spin) | 500 | In2Cu1 | 20.873 | 8 | −55.24126 |  | 0.0000 |
| VASP | r2scan+rvv10 | 600 | In2Cu1 | 20.361 | 10 | −55.22972 | −0.026 | 0.0000 |
| VASP | r2scan+rvv10 (spin) | 500 | In2Cu1 | 20.361 | 20 | −55.23500 |  | 0.0000 |
| VASP | r2scan+rvv10 | 500 | In2Cu1 | 20.361 | 20 | −55.23500 |  | 0.0000 |
| VASP | r2scan+rvv10 | 600 | In2Cu1 | 20.361 | 72 | −55.22923 | 0.494 | 0.0000 |
| VASP | r2scan+rvv10 (spin) | 500 | Si8Cu30 | 11.723 | 4 | −389.61395 |  | 0.0376 |
| VASP | r2scan+rvv10 | 600 | Si8Cu30 | 11.544 | 4 | −389.44534 | 0.117 | 0.0029 |
| VASP | r2scan+rvv10 (spin) | 500 | Si8Cu30 | 11.544 | 8 | −389.62526 |  | 0.0401 |
| VASP | r2scan+rvv10 | 500 | Si8Cu30 | 11.544 | 8 | −389.62529 |  | 0.0396 |
| VASP | r2scan+rvv10 | 600 | Si8Cu30 | 11.544 | 10 | −389.33447 | −0.018 | 0.0331 |
| VASP | r2scan+rvv10 (spin) | 500 | Na1Si68 | 23.099 | 2 | −588.11924 |  | 0.0806 |
| VASP | r2scan+rvv10 | 600 | Na1Si68 | 22.766 | 2 | −588.19443 | −0.010 | 0.0034 |
| VASP | r2scan+rvv10 | 600 | Na1Si68 | 22.766 | 8 | −588.41831 | −0.005 | 0.0251 |
| VASP | r2scan+rvv10 (spin) | 500 | Cu16Si4 | 11.700 | 4 | −205.63781 |  | 0.0251 |
| VASP | r2scan+rvv10 | 600 | Cu16Si4 | 11.543 | 6 | −205.21479 | 0.151 | 0.0025 |
| VASP | r2scan+rvv10 (spin) | 500 | Cu16Si4 | 11.543 | 11 | −205.45637 |  | 0.2121 |
| VASP | r2scan+rvv10 | 500 | Cu16Si4 | 11.543 | 11 | −205.45638 |  | 0.2121 |
| VASP | r2scan+rvv10 | 600 | Cu16Si4 | 11.543 | 22 | −205.35500 | −0.027 | 0.1921 |
| VASP | r2scan+rvv10 (spin) | 500 | Li2In2P2 | 20.965 | 12 | −73.54452 |  | 0.0530 |
| VASP | r2scan+rvv10 | 600 | Li2In2P2 | 20.763 | 7 | −73.59333 | −0.030 | 0.0027 |
| VASP | r2scan+rvv10 | 600 | Li2In2P2 | 20.763 | 31 | −73.58469 | −0.121 | 0.0136 |
| VASP | r2scan+rvv10 (spin) | 500 | Li32P32Si16 | 17.247 | 3 | −602.37445 |  | 0.1108 |
| VASP | r2scan+rvv10 | 600 | Li32P32Si16 | 17.035 | 3 | −602.61436 | −0.020 | 0.0153 |
| VASP | r2scan+rvv10 | 600 | Li32P32Si16 | 17.035 | 5 | −602.63512 | −0.067 | 0.0189 |
